# More states and competing phases in DFT: KEr3Te3Br18Cl4

DFT here is VASP in r²SCAN+rVV10.

Te2Br, as DFT relaxed it:
Pnma; a 15.285, b 4.029, c 13.059, α 90.0, β 90.0, γ 90.0
Te 4c 0.717 0.750 0.049
Te 4c 0.680 0.250 0.196
Te 4c 0.410 0.750 0.418
Te 4c 0.424 0.250 0.264
Br 4c 0.155 0.750 0.135
Br 4c 0.446 0.750 0.103
Te has 2 to 6 Br at 2.93–4.23 Å.

The relaxation of Te2Br on the coarser k-mesh, printed by the script:
step   energy/eV  volume/Å³  force/(eV/Å)  pressure/GPa  cycles
   1  -512.59684    846.075        0.2787         -0.94      18
   2  -512.62992    829.219        0.2806        -0.694       9
   3  -512.73264    816.604        0.0716        -0.173      10
   4  -512.73826    816.868        0.0319         0.059       8
   5  -512.74077    816.341        0.0077         0.038      10
   6   -512.8599    816.341        0.1788         0.045      14
   7  -512.87495    800.104        0.1761         0.394      11
   8  -512.89167    805.836        0.0581        -0.044      10
   9  -512.89843    804.458        0.0292        -0.054      10
  10  -512.90048    804.242        0.0141         0.012      10

VASP's OSZICAR for Te2Br, on the final 6×2×2 k-mesh:
       N       E                     dE             d eps       ncg     rms          rms(c)
DAV:   1    -0.512891603026E+03   -0.51289E+03   -0.36565E+00  3360   0.619E+00    0.442E+00
DAV:   2    -0.512898017788E+03   -0.64148E-02   -0.17090E-01  3960   0.113E+00    0.491E+00
DAV:   3    -0.512899855428E+03   -0.18376E-02   -0.16031E-02  3930   0.326E-01    0.513E+00
DAV:   4    -0.512903011994E+03   -0.31566E-02   -0.12662E-02  3960   0.387E-01    0.332E+00
DAV:   5    -0.512905631988E+03   -0.26200E-02   -0.15720E-02  3645   0.334E-01    0.178E+00
DAV:   6    -0.512902431711E+03    0.32003E-02   -0.20309E-03  3780   0.142E-01    0.141E+00
DAV:   7    -0.512901453147E+03    0.97856E-03   -0.17633E-03  3675   0.954E-02    0.111E+00
DAV:   8    -0.512901264740E+03    0.18841E-03   -0.18387E-04  4185   0.348E-02    0.910E-01
DAV:   9    -0.512901009280E+03    0.25546E-03   -0.90491E-05  3645   0.263E-02    0.772E-01
DAV:  10    -0.512900619505E+03    0.38978E-03   -0.39425E-04  3570   0.567E-02    0.462E-01
DAV:  11    -0.512900529295E+03    0.90209E-04   -0.22864E-04  3915   0.359E-02    0.279E-01
DAV:  12    -0.512900473561E+03    0.55735E-04   -0.92205E-05  3555   0.315E-02    0.916E-02
DAV:  13    -0.512900471825E+03    0.17359E-05   -0.75274E-05  3735   0.200E-02    0.324E-02
DAV:  14    -0.512900472648E+03   -0.82338E-06   -0.23309E-06  1860   0.437E-03
   1 F= -.51290047E+03 E0= -.51290047E+03  d E =-.123813E-11

K2TeBr6, as DFT relaxed it:
P21/c; a 7.334, b 7.748, c 12.732, α 90.0, β 124.5, γ 90.0
K 4e 0.725 0.923 0.249
Te 2a 0.000 0.500 0.500
Br 4e 0.174 0.493 0.753
Br 4e 0.345 0.195 0.042
Br 4e 0.229 0.705 0.035
K has 8 Br at 3.29–3.56 Å; Te has 6 Br at 2.71–2.72 Å.

The relaxation of K2TeBr6 on the coarser k-mesh, printed by the script:
step   energy/eV  volume/Å³  force/(eV/Å)  pressure/GPa  cycles
   1   -260.7245    623.753         0.027         -0.58      11
   2  -260.75878    611.356        0.0286        -0.359      13
   3   -260.7782    593.534        0.0099         0.066      12
   4  -260.77934    596.265         0.005         0.023      11

VASP's OSZICAR for K2TeBr6, on the final 3×3×2 k-mesh:
       N       E                     dE             d eps       ncg     rms          rms(c)
DAV:   1    -0.261121120900E+03   -0.26112E+03   -0.31013E+00  1524   0.813E+00    0.209E+00
DAV:   2    -0.260781760853E+03    0.33936E+00   -0.64904E-01  2064   0.393E+00    0.734E+00
DAV:   3    -0.260799730631E+03   -0.17970E-01   -0.96178E-02  1920   0.106E+00    0.674E+00
DAV:   4    -0.260799239260E+03    0.49137E-03   -0.51088E-03  2360   0.299E-01    0.545E+00
DAV:   5    -0.260786620550E+03    0.12619E-01   -0.26359E-02  1840   0.585E-01    0.268E+00
DAV:   6    -0.260785725913E+03    0.89464E-03   -0.75202E-03  2240   0.275E-01    0.158E+00
DAV:   7    -0.260785217803E+03    0.50811E-03   -0.19024E-03  1892   0.164E-01    0.791E-01
DAV:   8    -0.260785283501E+03   -0.65698E-04   -0.91718E-04  2016   0.940E-02    0.363E-01
DAV:   9    -0.260785357266E+03   -0.73765E-04   -0.12929E-04  2016   0.409E-02    0.149E-01
DAV:  10    -0.260785372339E+03   -0.15073E-04   -0.43002E-05  1864   0.256E-02    0.620E-02
DAV:  11    -0.260785380936E+03   -0.85970E-05   -0.17305E-05  1588   0.167E-02    0.880E-03
DAV:  12    -0.260785380754E+03    0.18180E-06   -0.20295E-06   972   0.105E-02
   1 F= -.26078538E+03 E0= -.26078538E+03  d E =-.160600E-21

TeBr, as DFT relaxed it:
C2/m; a 14.647, b 4.099, c 11.324, α 90.0, β 128.3, γ 90.0
Te 4i 0.698 0.000 0.808
Te 4i 0.576 0.500 0.845
Br 4i 0.155 0.500 0.185
Br 4i 0.604 0.500 0.435
Te has 1 or 2 Br at 2.57–2.94 Å.

The relaxation of TeBr on the coarser k-mesh, printed by the script:
step   energy/eV  volume/Å³  force/(eV/Å)  pressure/GPa  cycles
   1  -155.16031    287.791         0.136        -0.411      11
   2  -155.18529    282.064        0.1468        -0.265       9
   3  -155.23828    272.405        0.1029        -0.062      11
   4   -155.2556    264.015         0.038         0.127      11
   5  -155.25721    267.281        0.0419        -0.025      10
   6  -155.25841    267.512        0.0071        -0.036      10
   7   -155.2585    266.307        0.0116         0.038       8
   8  -155.25866    266.594        0.0032         0.007       9

VASP's OSZICAR for TeBr, on the final 6×3×3 k-mesh:
       N       E                     dE             d eps       ncg     rms          rms(c)
DAV:   1    -0.155308453018E+03   -0.15531E+03   -0.12010E+00  1936   0.577E+00    0.239E+00
DAV:   2    -0.155299468753E+03    0.89843E-02   -0.71597E-02  2304   0.127E+00    0.271E+00
DAV:   3    -0.155300525175E+03   -0.10564E-02   -0.94009E-03  2192   0.393E-01    0.272E+00
DAV:   4    -0.155300939512E+03   -0.41434E-03   -0.30353E-04  2600   0.785E-02    0.267E+00
DAV:   5    -0.155306413820E+03   -0.54743E-02   -0.25274E-02  1984   0.859E-01    0.594E+00
DAV:   6    -0.155301942920E+03    0.44709E-02   -0.74743E-03  1976   0.485E-01    0.227E+00
DAV:   7    -0.155300703573E+03    0.12393E-02   -0.22668E-03  2288   0.189E-01    0.173E+00
DAV:   8    -0.155300299963E+03    0.40361E-03   -0.38137E-04  2352   0.751E-02    0.136E+00
DAV:   9    -0.155299817689E+03    0.48227E-03   -0.35726E-04  2136   0.825E-02    0.898E-01
DAV:  10    -0.155299534274E+03    0.28342E-03   -0.60732E-04  2120   0.982E-02    0.430E-01
DAV:  11    -0.155299483895E+03    0.50379E-04   -0.29765E-04  2384   0.667E-02    0.333E-02
DAV:  12    -0.155299487470E+03   -0.35748E-05   -0.19404E-05  2216   0.215E-02    0.710E-02
DAV:  13    -0.155299485816E+03    0.16538E-05   -0.13567E-06  1432   0.614E-03
   1 F= -.15529949E+03 E0= -.15529949E+03  d E =-.312186E-15

Te3Br2, as DFT relaxed it:
P21/c; a 7.439, b 8.870, c 11.760, α 90.0, β 119.9, γ 90.0
Te 4e 0.294 0.844 0.858
Te 4e 0.705 0.856 0.170
Te 4e 0.992 0.747 0.091
Br 4e 0.237 0.994 0.173
Br 4e 0.750 0.501 0.007
Te has 2 to 7 Br at 2.69–4.34 Å.

The relaxation of Te3Br2 on the coarser k-mesh, printed by the script:
step   energy/eV  volume/Å³  force/(eV/Å)  pressure/GPa  cycles
   1  -411.58711     713.93        0.1225        -0.623      11
   2   -411.6509    699.736        0.1246        -0.409       9
   3  -411.72305    684.566        0.0792        -0.171       9
   4  -411.73476    666.376        0.0589         0.196      11
   5  -411.74163    673.314        0.0286        -0.024      10
   6  -411.74275    674.319        0.0056        -0.016      10
   7  -411.74296    672.993        0.0032         0.009      10

VASP's OSZICAR for Te3Br2, on the final 3×3×3 k-mesh:
       N       E                     dE             d eps       ncg     rms          rms(c)
DAV:   1    -0.412056162826E+03   -0.41206E+03   -0.42631E+00  2132   0.770E+00    0.586E+00
DAV:   2    -0.411777989870E+03    0.27817E+00   -0.10159E+00  1928   0.351E+00    0.557E+00
DAV:   3    -0.411723236246E+03    0.54754E-01   -0.39248E-01  2052   0.173E+00    0.235E+00
DAV:   4    -0.411735366689E+03   -0.12130E-01   -0.77943E-02  1996   0.804E-01    0.113E+00
DAV:   5    -0.411732577542E+03    0.27891E-02   -0.62895E-03  2148   0.394E-01    0.211E-01
DAV:   6    -0.411733030499E+03   -0.45296E-03   -0.44950E-03  2140   0.173E-01    0.215E-01
DAV:   7    -0.411733045496E+03   -0.14997E-04   -0.11244E-04  2120   0.323E-02    0.286E-01
DAV:   8    -0.411732989575E+03    0.55922E-04   -0.12329E-04  1972   0.434E-02    0.166E-01
DAV:   9    -0.411733018059E+03   -0.28485E-04   -0.12670E-04  2016   0.316E-02    0.132E-01
DAV:  10    -0.411733019824E+03   -0.17643E-05   -0.44883E-06  1144   0.870E-03
   1 F= -.41173302E+03 E0= -.41173302E+03  d E =-.386386E-12

K2ErCl5, as DFT relaxed it:
Pnma; a 12.405, b 8.462, c 7.804, α 90.0, β 90.0, γ 90.0
K 8d 0.171 0.507 0.437
Er 4c 0.495 0.250 0.424
Cl 4c 0.201 0.250 0.153
Cl 4c 0.319 0.250 0.614
Cl 4c 0.491 0.250 0.081
Cl 8d 0.429 0.955 0.332
K has 9 Cl at 3.08–3.67 Å; Er has 7 Cl at 2.63–2.75 Å.

The relaxation of K2ErCl5 on the coarser k-mesh, printed by the script:
step   energy/eV  volume/Å³  force/(eV/Å)  pressure/GPa  cycles
   1  -396.07532    859.941         0.221        -0.422       8
   2  -396.16684    842.851        0.2281         0.002      13
   3  -396.27758    819.428        0.0437         0.147      14
   4  -396.27957     819.19        0.0061         0.041      11

VASP's OSZICAR for K2ErCl5, on the final 3×3×2 k-mesh:
       N       E                     dE             d eps       ncg     rms          rms(c)
DAV:   1    -0.396305651098E+03   -0.39631E+03   -0.62473E+00  4290   0.140E+01    0.442E+00
DAV:   2    -0.396296501903E+03    0.91492E-02   -0.38200E-01  5280   0.369E+00    0.314E+00
DAV:   3    -0.396294985992E+03    0.15159E-02   -0.60087E-02  5010   0.109E+00    0.103E+00
DAV:   4    -0.396296063209E+03   -0.10772E-02   -0.10229E-02  4905   0.369E-01    0.490E-01
DAV:   5    -0.396295799598E+03    0.26361E-03   -0.16998E-03  4890   0.169E-01    0.152E-01
DAV:   6    -0.396295858170E+03   -0.58572E-04   -0.51269E-04  4380   0.730E-02    0.465E-02
DAV:   7    -0.396295854381E+03    0.37893E-05   -0.26578E-05  2625   0.341E-02
   1 F= -.39629585E+03 E0= -.39629585E+03  d E =-.723980E-27

ErBrCl2, as DFT relaxed it:
C2/m; a 6.719, b 12.034, c 6.394, α 90.0, β 109.0, γ 90.0
Er 4g 0.000 0.168 0.000
Br 4i 0.231 0.000 0.265
Cl 8j 0.254 0.317 0.241
Er has 6 Br/Cl at 2.61–2.76 Å.

The relaxation of ErBrCl2 on the coarser k-mesh, printed by the script:
step   energy/eV  volume/Å³  force/(eV/Å)  pressure/GPa  cycles
   1  -136.11652     287.24        0.0436        -0.942       7
   2  -136.14742    281.514        0.0352          -0.9      10
   3  -136.19191    273.001        0.0312        -0.813      11
   4  -136.23154    264.676          0.04        -0.691      11
   5  -136.26704    255.418        0.0311        -0.497      11
   6  -136.28807    242.075        0.0838        -0.105      12
   7  -136.29267    245.337         0.039        -0.147      12
   8   -136.2933    244.412        0.0082         0.031       8

VASP's OSZICAR for ErBrCl2, on the final 4×4×4 k-mesh:
       N       E                     dE             d eps       ncg     rms          rms(c)
DAV:   1    -0.136298483111E+03   -0.13630E+03   -0.18063E+00  3464   0.110E+01    0.213E+00
DAV:   2    -0.136295085096E+03    0.33980E-02   -0.57527E-02  3544   0.218E+00    0.118E+00
DAV:   3    -0.136293169035E+03    0.19161E-02   -0.17549E-02  3704   0.752E-01    0.443E-01
DAV:   4    -0.136293355543E+03   -0.18651E-03   -0.18421E-03  3520   0.306E-01    0.134E-01
DAV:   5    -0.136293329916E+03    0.25627E-04   -0.21486E-04  3840   0.974E-02    0.442E-02
DAV:   6    -0.136293326960E+03    0.29560E-05   -0.46663E-05  3216   0.367E-02    0.118E-02
DAV:   7    -0.136293325046E+03    0.19140E-05   -0.31958E-06  1856   0.168E-02
   1 F= -.13629333E+03 E0= -.13629333E+03  d E =-.149310E-15

Te, as DFT relaxed it:
P3221; a 4.485, b 4.485, c 5.950, α 90.0, β 90.0, γ 120.0
Te 3a 0.000 0.264 0.333
Te has 2 neighbours at 2.85 Å.

The relaxation of Te on the coarser k-mesh, printed by the script:
step  energy/eV  volume/Å³  force/(eV/Å)  pressure/GPa  cycles
   1  -75.72337    109.288        0.0133        -0.734       7
   2  -75.73331     107.11        0.0083         -0.49      10
   3    -75.739    102.363        0.0198         0.218       8
   4  -75.74038    103.578        0.0052         0.014       8
   5  -75.74047    103.642        0.0011        -0.037       9

VASP's OSZICAR for Te, on the final 9×9×6 k-mesh:
       N       E                     dE             d eps       ncg     rms          rms(c)
DAV:   1    -0.757406598538E+02   -0.75741E+02   -0.38273E-01  4704   0.217E+00    0.142E+00
DAV:   2    -0.757435969935E+02   -0.29371E-02   -0.20471E-02  5776   0.531E-01    0.125E+00
DAV:   3    -0.757440205692E+02   -0.42358E-03   -0.96557E-04  5152   0.126E-01    0.288E-01
DAV:   4    -0.757440785800E+02   -0.58011E-04   -0.11168E-04  5744   0.397E-02    0.986E-02
DAV:   5    -0.757440820463E+02   -0.34663E-05   -0.64684E-06  4960   0.872E-03    0.656E-02
DAV:   6    -0.757440842278E+02   -0.21815E-05   -0.17356E-06  5648   0.431E-03    0.796E-03
DAV:   7    -0.757440844174E+02   -0.18956E-06   -0.23239E-07  3888   0.173E-03
   1 F= -.75744084E+02 E0= -.75744064E+02  d E =-.406691E-04

ErCl3, as DFT relaxed it:
R-3c; a 6.409, b 6.409, c 17.951, α 90.0, β 90.0, γ 120.0
Er 6b 0.667 0.333 0.333
Cl 18e 0.667 0.667 0.417
Er has 6 Cl at 2.61 Å.

The relaxation of ErCl3 on the coarser k-mesh, printed by the script:
step   energy/eV  volume/Å³  force/(eV/Å)  pressure/GPa  cycles
   1  -122.95508    224.338        0.1209        -0.107       8
   2  -122.98244    219.876         0.119         0.154       9
   3  -122.99905    208.079        0.1032         0.098       9
   4  -123.01413    214.339        0.0193         0.011      12
   5  -123.01583    212.875        0.0056         0.077      10

VASP's OSZICAR for ErCl3, on the final 5×5×4 k-mesh:
       N       E                     dE             d eps       ncg     rms          rms(c)
DAV:   1    -0.123012014583E+03   -0.12301E+03   -0.16328E+00  4832   0.113E+01    0.229E+00
DAV:   2    -0.123015719745E+03   -0.37052E-02   -0.46032E-02  4824   0.188E+00    0.137E+00
DAV:   3    -0.123015905858E+03   -0.18611E-03   -0.66424E-03  4936   0.623E-01    0.328E-01
DAV:   4    -0.123015938675E+03   -0.32817E-04   -0.66378E-04  5152   0.199E-01    0.756E-02
DAV:   5    -0.123015917057E+03    0.21618E-04   -0.11827E-04  5504   0.717E-02    0.277E-02
DAV:   6    -0.123015920965E+03   -0.39075E-05   -0.76337E-06  3472   0.188E-02    0.128E-02
DAV:   7    -0.123015920634E+03    0.33118E-06   -0.11140E-06  2472   0.160E-02
   1 F= -.12301592E+03 E0= -.12301592E+03  d E =-.927183E-18
